# A search for the first reaction for S24: TiMn2Se4O2

Its self-consistent runs, the preliminary ones and those for corrections included. Energies and band edges depend on the cutoff and k-points, and different programs and functionals share no zero
| Program | Functional | Cutoff (eV) | Cell | Å³/atom | k-points | Energy (eV) | Pressure (GPa) | Largest force (eV/Å) |
| --- | --- | --- | --- | --- | --- | --- | --- | --- |
| VASP | r2scan+rvv10 (spin) | 500 | Mn1Se2 | 23.133 | 12 | −46.33498 |  | 0.1024 |
| VASP | r2scan+rvv10 (spin) | 600 | Mn1Se2 | 21.075 | 24 | −46.42053 | 0.019 | 0.0090 |
| VASP | r2scan+rvv10 (spin) | 600 | Mn1Se2 | 21.016 | 24 | −46.42048 | 0.023 | 0.0014 |
| VASP | r2scan+rvv10 (spin) | 500 | Mn2Se4 | 21.016 | 86 | −92.72496 |  | 0.0471 |
| VASP | r2scan+rvv10 (spin) | 500 | Mn1Se2 | 21.016 | 69 | −46.42782 |  | 0.0381 |
| VASP | r2scan+rvv10 (spin) | 500 | Mn1Se2 | 21.016 | 56 | −46.43065 |  | 0.0241 |
| VASP | r2scan+rvv10 (spin) | 500 | Mn2Se4 | 21.016 | 27 | −92.81032 |  | 0.0787 |
| VASP | r2scan+rvv10 (spin) | 500 | Mn1Se2 | 21.016 | 54 | −46.43150 |  | 0.0243 |
| VASP | r2scan+rvv10 (spin) | 500 | Mn2Se4 | 21.016 | 92 | −92.70565 |  | 0.0326 |
| VASP | r2scan+rvv10 (spin) | 600 | Mn1Se2 | 21.016 | 238 | −46.43953 | 0.048 | 0.0214 |
| VASP | r2scan+rvv10 (spin) | 500 | Mn1Se2 | 23.133 | 44 | −46.38756 |  | 0.0525 |
| VASP | r2scan+rvv10 (spin) | 500 | Mn2Se4 | 23.133 | 78 | −92.66646 |  | 0.1412 |
| VASP | r2scan+rvv10 (spin) | 500 | Mn1Se2 | 23.133 | 58 | −46.38562 |  | 0.0495 |
| VASP | r2scan+rvv10 (spin) | 500 | Ti4O8 | 10.222 | 16 | −146.40333 |  | 0.0331 |
| VASP | r2scan+rvv10 | 600 | Ti4O8 | 10.145 | 12 | −146.45188 | 0.024 | 0.0082 |
| VASP | r2scan+rvv10 | 600 | Ti4O8 | 10.145 | 39 | −146.45347 | 0.033 | 0.0082 |
| VASP | r2scan+rvv10 (spin) | 500 | Ti2O4 | 10.403 | 15 | −73.14892 |  | 0.0108 |
| VASP | r2scan+rvv10 | 600 | Ti2O4 | 10.331 | 12 | −73.17050 | 0.100 | 0.0048 |
| VASP | r2scan+rvv10 | 600 | Ti2O4 | 10.331 | 42 | −73.17343 | 0.074 | 0.0068 |
| VASP | r2scan+rvv10 (spin) | 500 | Ti2Mn2O6 | 10.783 | 14 | −125.27748 |  | 0.1366 |
| VASP | r2scan+rvv10 (spin) | 600 | Ti2Mn2O6 | 10.674 | 6 | −125.31836 | 0.038 | 0.0118 |
| VASP | r2scan+rvv10 (spin) | 500 | Ti2Mn2O6 | 10.674 | 10 | −125.37571 |  | 0.1314 |
| VASP | r2scan+rvv10 (spin) | 500 | Ti2Mn2O6 | 10.674 | 10 | −125.28594 |  | 0.0233 |
| VASP | r2scan+rvv10 (spin) | 500 | Ti4Mn4O12 | 10.674 | 5 | −250.62383 |  | 0.0577 |
| VASP | r2scan+rvv10 (spin) | 500 | Ti4Mn4O12 | 10.674 | 5 | −250.74668 |  | 0.1220 |
| VASP | r2scan+rvv10 (spin) | 500 | Ti4Mn4O12 | 10.674 | 20 | −250.70627 |  | 0.1595 |
| VASP | r2scan+rvv10 (spin) | 500 | Ti2Mn2O6 | 10.674 | 14 | −125.28604 |  | 0.0239 |
| VASP | r2scan+rvv10 (spin) | 600 | Ti2Mn2O6 | 10.674 | 40 | −125.40807 | −0.631 | 0.1218 |
| VASP | r2scan+rvv10 (spin) | 500 | Mn16O24 | 10.415 | 4 | −453.12808 |  | 4.1524 |
| VASP | r2scan+rvv10 (spin) | 600 | Mn16O24 | 10.373 | 4 | −480.54117 | −0.029 | 0.0261 |
| VASP | r2scan+rvv10 (spin) | 500 | Mn16O24 | 10.373 | 7 | −478.94469 |  | 0.3851 |
| VASP | r2scan+rvv10 (spin) | 500 | Mn16O24 | 10.373 | 7 | −480.37016 |  | 0.0351 |
| VASP | r2scan+rvv10 (spin) | 500 | Mn16O24 | 10.373 | 14 | −479.34915 |  | 0.3776 |
| VASP | r2scan+rvv10 (spin) | 600 | Mn16O24 | 10.336 | 10 | −479.89193 | −0.024 | 0.0392 |
| VASP | r2scan+rvv10 (spin) | 600 | Mn16O24 | 10.373 | 11 | −480.52871 | −0.057 | 0.0249 |
| VASP | r2scan+rvv10 (spin) | 600 | Mn16O24 | 10.336 | 21 | −479.89187 | −0.046 | 0.0401 |
